# Self-consistent phonons for S1: RbYbAu3

Its self-consistent runs, the preliminary ones and those for corrections included. Energies and band edges depend on the cutoff and k-points, and different programs and functionals share no zero
| Program | Functional | Cutoff (eV) | Cell | Å³/atom | k-points | Energy (eV) | Pressure (GPa) | Largest force (eV/Å) |
| --- | --- | --- | --- | --- | --- | --- | --- | --- |
| Our DFT code | r2scan+rvv10 | 500 | Rb2Yb2Au6 | 25.519 | 12 | −113127.57867 | −0.230 | 0.0246 |
| Our DFT code | r2scan+rvv10 | 500 | Rb2Yb2Au6 | 25.342 | 36 | −113127.60247 | −0.014 | 0.0093 |
| Our DFT code | r2scan+rvv10 | 500 | Rb2Yb2Au6 | 25.342 | 80 | −113127.60184 | −0.007 | 0.0286 |
| Our DFT code | r2scan+rvv10 | 500 | Rb2Yb2Au6 | 25.342 | 48 | −113127.59973 | 0.019 | 0.0308 |
| Our DFT code | r2scan+rvv10 | 500 | Rb8Yb8Au24 | 26.166 | 12 | −452506.01917 | 0.041 | 2.5202 |
| Our DFT code | r2scan+rvv10 | 500 | Rb8Yb8Au24 | 26.166 | 12 | −452507.19448 | −0.099 | 2.3307 |
| Our DFT code | r2scan+rvv10 | 500 | Rb8Yb8Au24 | 26.166 | 12 | −452506.54532 | 0.228 | 2.7654 |
| Our DFT code | r2scan+rvv10 | 500 | Rb8Yb8Au24 | 26.166 | 12 | −452506.80825 | −0.586 | 1.7052 |
| Our DFT code | r2scan+rvv10 | 500 | Rb8Yb8Au24 | 26.166 | 12 | −452506.94892 | −0.529 | 1.7358 |
| Our DFT code | r2scan+rvv10 | 500 | Rb8Yb8Au24 | 26.166 | 12 | −452506.41091 | −0.143 | 2.0587 |
| Our DFT code | r2scan+rvv10 | 500 | Rb8Yb8Au24 | 26.166 | 12 | −452507.02845 | −0.243 | 3.4259 |
| Our DFT code | r2scan+rvv10 | 500 | Rb8Yb8Au24 | 26.166 | 12 | −452507.03699 | −0.426 | 1.6894 |
| Our DFT code | r2scan+rvv10 | 500 | Rb8Yb8Au24 | 26.166 | 12 | −452506.47372 | −0.151 | 2.4313 |
| Our DFT code | r2scan+rvv10 | 500 | Rb8Yb8Au24 | 26.166 | 12 | −452507.23848 | −0.264 | 1.7999 |
